# The study of a defect in HSE06 for S3: RbCu2BO3

Its self-consistent runs, the preliminary ones and those for corrections included. Energies and band edges depend on the cutoff and k-points, and different programs and functionals share no zero. A gap that is reported also takes in k-points off these meshes
| Program | Functional | Cutoff (eV) | Cell | Å³/atom | k-points | Energy (eV) | Band edges on its mesh (eV) | Pressure (GPa) | Largest force (eV/Å) |
| --- | --- | --- | --- | --- | --- | --- | --- | --- | --- |
| Our DFT code | r2scan+rvv10 | 500 | Rb4Cu8B4O12 | 16.027 | 10 | −73603.62254 | 6.2269 8.0711 | −0.107 | 0.0712 |
| Our DFT code | r2scan+rvv10 | 500 | Rb4Cu8B4O12 | 15.980 | 10 | −73603.62372 | 6.2596 8.1113 | −0.002 | 0.0052 |
| Our DFT code | r2scan+rvv10 | 500 | Rb4Cu8B4O12 | 15.980 | 24 | −73603.62391 | 6.2596 8.1113 | −0.002 | 0.0052 |
| Our DFT code | r2scan (the frozen core as stored) | 500 | Rb4Cu8B4O12 | 15.980 | 10 | −73622.43177 | 6.2857 8.1942 | 0.847 | 0.0668 |
| Our DFT code | r2scan (the frozen core as stored) | 500 | Rb4Cu8B4O12 | 15.980 | 24 | −73622.43195 | 6.2857 8.1942 | 0.847 | 0.0668 |
| Our DFT code | r2scan (the frozen core as stored) | 500 | Rb4Cu8B4O12 | 15.980 | 24 | −73622.43195 | 6.2857 8.1942 |  |  |
| Our DFT code | hse06 (the frozen core as stored) | 500 | Rb4Cu8B4O12 | 15.980 | 8 | −73514.59078 | 5.5895 8.6256 |  |  |
| Our DFT code | r2scan (the frozen core as stored) | 500 | Rb4Cu8B4O12 | 15.980 | 16 | −73622.43195 | 6.2857 8.1942 | 0.847 | 0.0668 |
| VASP | r2scan | 420 | Rb4Cu8B4O12 | 15.980 | 16 | −285.74979 |  | 0.336 | 0.0985 |
| VASP | r2scan+rvv10 | 420 | Rb4Cu8B4O12 | 15.980 | 16 | −279.44955 |  | −0.495 | 0.0786 |
| Our DFT code | r2scan | 500 | Rb4Cu8B4O12 | 15.980 | 10 | −73622.40705 | 6.2876 8.1962 | 0.885 | 0.0534 |
| Our DFT code | r2scan | 500 | Rb4Cu8B4O12 | 15.980 | 24 | −73622.40723 | 6.2876 8.1962 | 0.885 | 0.0534 |
| Our DFT code | r2scan | 500 | Rb4Cu8B4O12 | 15.980 | 10 | −73622.40705 | 6.2876 8.1962 |  |  |
| Our DFT code | r2scan | 500 | Rb4Cu8B4O12 | 15.980 | 23 | −73622.40729 | 6.2877 8.1962 |  |  |

Its other runs
| Program | Run | Functional | Cutoff or basis | Atoms | k-mesh | Charge | Energy (eV) | Levels round the gap (eV) |
| --- | --- | --- | --- | --- | --- | --- | --- | --- |
| VASP | supercell | pbesol | 420 eV | 84 | one point |  | −504.17973 | 0.822 0.940 2.913 3.079 |
| VASP | supercell | pbesol | 420 eV | 83 | one point | -1 | −499.34463 | 0.765 0.897 2.817 3.004 |
| VASP | supercell | pbesol | 420 eV | 83 | one point | +1 | −500.96351 | 0.503 0.615 0.731 2.779 |
| VASP | supercell | pbesol | 420 eV | 83 | one point | +1 | −500.96222 | 0.502 0.614 0.731 2.776 |
| VASP | supercell | pbesol | 420 eV | 83 | one point | +1 | −500.96232 | 0.504 0.615 0.730 2.781 |
| VASP | supercell | pbesol | 420 eV | 83 | one point |  | −500.21204 | 0.659 0.772 2.790 2.973; 0.608 0.717 0.835 2.813 |
| VASP | supercell | pbesol | 420 eV | 83 | one point |  | −500.20227 | 0.663 0.776 2.788 2.971; 0.611 0.721 0.840 2.811 |
| VASP | supercell | r2scan+rvv10 | 420 eV | 84 | one point |  | −838.35301 | 0.782 0.899 3.072 3.244 |
| VASP | supercell | r2scan+rvv10 | 420 eV | 83 | one point | -1 | −820.48697 | 0.725 0.854 2.967 3.154 |
| VASP | supercell distorted for a carrier | pbesol | 420 eV | 83 | one point | -1 | −498.90292 | 0.814 1.117 2.760 2.954 |
| VASP | supercell distorted for a carrier | pbesol | 420 eV | 83 | one point | -1 | −499.18469 | 0.761 1.075 2.768 2.953 |
| VASP | supercell distorted for a carrier | pbesol | 420 eV | 83 | one point | -1 | −499.12399 | 0.783 1.124 2.751 2.930 |
| VASP | supercell distorted for a carrier | r2scan+rvv10 | 420 eV | 83 | one point | -1 | −820.31624 | 0.717 1.056 2.914 3.098 |
| VASP | supercell | pbesol | 420 eV | 83 | one point | -1 | −499.34994 | 0.763 0.897 2.814 3.003 |
| VASP | supercell | hse06 | 420 eV | 83 | one point | -1 | −561.98431 | 0.027 0.175 3.478 3.597 |
| VASP | supercell | hse06 | 420 eV | 84 | one point |  | −566.59529 | 0.088 0.220 3.597 3.692 |
| VASP | supercell | hse06 | 420 eV | 83 | one point |  | −562.26622 | −0.154 0.003 3.453 3.596; 0.082 0.193 0.419 3.527 |
